# Phonons of S2020 in DFT: SmMgScInF11

Calculated with VASP (r²SCAN+rVV10) and phonopy.

## The displacements

| Run | Atom | Displacement (Å) | Energy above the undisplaced cell (meV) | Restoring force over displacement (eV/Å²) | Electronic steps |
| --- | --- | --- | --- | --- | --- |
| 1 | F 1 | 0.0144 0.0138 0.0000 | 0.77 | 6.468 | 12 |
| 2 | F 1 | 0.0000 0.0127 0.0154 | 2.25 | 13.146 | 10 |
| 3 | F 3 | 0.0144 0.0138 0.0000 | 0.80 | 7.130 | 13 |
| 4 | F 3 | −0.0144 0.0138 0.0000 | 1.00 | 8.964 | 11 |
| 5 | F 3 | 0.0000 0.0127 0.0154 | 0.48 | 6.539 | 10 |
| 6 | F 5 | 0.0144 0.0138 0.0000 | 0.30 | 5.215 | 11 |
| 7 | F 5 | 0.0000 0.0127 0.0154 | 1.27 | 7.790 | 15 |
| 8 | F 11 | 0.0144 0.0138 0.0000 | 0.21 | 4.829 | 10 |
| 9 | F 11 | 0.0000 0.0127 0.0154 | 1.40 | 10.560 | 11 |
| 10 | F 13 | 0.0144 0.0138 0.0000 | 0.71 | 8.209 | 10 |
| 11 | F 13 | −0.0144 0.0138 0.0000 | 0.91 | 7.393 | 16 |
| 12 | F 13 | 0.0000 0.0127 0.0154 | 0.24 | 5.736 | 15 |
| 13 | F 21 | 0.0144 0.0138 0.0000 | 0.74 | 7.257 | 10 |
| 14 | F 21 | 0.0000 0.0127 0.0154 | 2.20 | 14.230 | 10 |
| 15 | F 33 | 0.0144 0.0138 0.0000 | 1.12 | 8.475 | 12 |
| 16 | F 33 | 0.0000 0.0127 0.0154 | 1.34 | 10.293 | 10 |
| 17 | F 37 | 0.0144 0.0138 0.0000 | 0.67 | 6.926 | 14 |
| 18 | F 37 | −0.0144 0.0138 0.0000 | 1.55 | 10.591 | 11 |
| 19 | F 37 | 0.0000 0.0127 0.0154 | 0.20 | 4.864 | 11 |
| 20 | Mg 45 | 0.0144 0.0138 0.0000 | 1.20 | 9.637 | 12 |
| 21 | Mg 45 | 0.0000 0.0127 0.0154 | 1.86 | 13.101 | 15 |
| 22 | Sc 49 | 0.0144 0.0138 0.0000 | 3.37 | 19.223 | 14 |
| 23 | Sc 49 | 0.0000 0.0127 0.0154 | 4.02 | 23.150 | 11 |
| 24 | In 53 | 0.0144 0.0138 0.0000 | 2.45 | 16.369 | 14 |
| 25 | In 53 | 0.0000 0.0127 0.0154 | 2.01 | 14.680 | 11 |
| 26 | Sm 57 | 0.0144 0.0138 0.0000 | 2.24 | 14.413 | 15 |
| 27 | Sm 57 | 0.0000 0.0127 0.0154 | 1.71 | 12.599 | 10 |
| 28 | F 1 | −0.0144 −0.0138 0.0000 | 0.42 | 6.419 | 10 |
| 29 | F 1 | 0.0000 −0.0127 −0.0154 | 1.60 | 13.060 | 11 |
| 30 | F 3 | −0.0144 −0.0138 0.0000 | 0.63 | 7.020 | 10 |
| 31 | F 3 | 0.0144 −0.0138 0.0000 | 1.24 | 9.164 | 12 |
| 32 | F 3 | 0.0000 −0.0127 −0.0154 | 0.79 | 6.759 | 11 |
| 33 | F 5 | −0.0144 −0.0138 0.0000 | 0.41 | 5.266 | 15 |
| 34 | F 5 | 0.0000 −0.0127 −0.0154 | 0.47 | 7.834 | 13 |
| 35 | F 11 | −0.0144 −0.0138 0.0000 | 0.37 | 4.979 | 12 |
| 36 | F 11 | 0.0000 −0.0127 −0.0154 | 1.39 | 10.420 | 10 |
| 37 | F 13 | −0.0144 −0.0138 0.0000 | 1.16 | 8.135 | 10 |
| 38 | F 13 | 0.0144 −0.0138 0.0000 | 0.67 | 7.396 | 13 |
| 39 | F 13 | 0.0000 −0.0127 −0.0154 | 0.34 | 5.782 | 11 |
| 40 | F 21 | −0.0144 −0.0138 0.0000 | 0.75 | 7.155 | 11 |
| 41 | F 21 | 0.0000 −0.0127 −0.0154 | 2.29 | 15.223 | 11 |
| 42 | F 33 | −0.0144 −0.0138 0.0000 | 0.93 | 8.648 | 12 |
| 43 | F 33 | 0.0000 −0.0127 −0.0154 | 1.26 | 9.735 | 14 |
| 44 | F 37 | −0.0144 −0.0138 0.0000 | 0.72 | 6.973 | 10 |
| 45 | F 37 | 0.0144 −0.0138 0.0000 | 1.22 | 10.265 | 10 |
| 46 | F 37 | 0.0000 −0.0127 −0.0154 | 0.35 | 4.803 | 14 |
| 47 | Mg 45 | −0.0144 −0.0138 0.0000 | 1.23 | 9.479 | 14 |
| 48 | Mg 45 | 0.0000 −0.0127 −0.0154 | 2.02 | 13.181 | 20 |
| 49 | Sc 49 | −0.0144 −0.0138 0.0000 | 2.93 | 19.222 | 10 |
| 50 | Sc 49 | 0.0000 −0.0127 −0.0154 | 3.72 | 22.508 | 13 |
| 51 | In 53 | −0.0144 −0.0138 0.0000 | 2.70 | 16.282 | 11 |
| 52 | In 53 | 0.0000 −0.0127 −0.0154 | 2.50 | 14.833 | 11 |
| 53 | Sm 57 | −0.0144 −0.0138 0.0000 | 2.16 | 14.605 | 11 |
| 54 | Sm 57 | 0.0000 −0.0127 −0.0154 | 2.01 | 12.967 | 11 |

## The run that the report quotes

```
DAV:   5    -0.631070205074E+03   -0.25313E-02   -0.96184E-03  1080   0.979E-01    0.459E-01
DAV:   6    -0.631067300959E+03    0.29041E-02   -0.99164E-03  1128   0.962E-01    0.593E-02
DAV:   7    -0.631067391040E+03   -0.90081E-04   -0.19766E-03  1088   0.371E-01    0.507E-02
DAV:   8    -0.631067390309E+03    0.73110E-06   -0.17947E-04  1120   0.136E-01    0.342E-02
DAV:   9    -0.631067375252E+03    0.15057E-04   -0.80972E-05  1080   0.812E-02    0.121E-02
DAV:  10    -0.631067379469E+03   -0.42175E-05   -0.78887E-06   632   0.451E-02    0.535E-03
DAV:  11    -0.631067378090E+03    0.13789E-05   -0.17557E-06   448   0.174E-02
   1 F= -.63106738E+03 E0= -.63106738E+03  d E =-.555225E-19
```

```
  FREE ENERGIE OF THE ION-ELECTRON SYSTEM (eV)
  ---------------------------------------------------
  free  energy   TOTEN  =      -631.06737809 eV

  energy  without entropy=     -631.06737809  energy(sigma->0) =     -631.06737809
 POSITION                                       TOTAL-FORCE (eV/Angst)
 -----------------------------------------------------------------------------------
      3.39112      8.25192      1.19964        -0.003425     -0.010675     -0.013783
     -3.39112      8.25192      1.19964         0.003425     -0.010675     -0.013783
      2.04017     12.31556      6.62536         0.004934     -0.002423      0.011195
     -4.74208     12.31556      6.62536        -0.018705     -0.006843      0.010411
      3.39112     10.18431      7.59638         0.005227      0.000994     -0.028661
     -3.39112     10.18431      7.59638        -0.005227      0.000994     -0.028661
      0.00000     15.81334      3.65566        -0.000000      0.027023     -0.003577
      0.00000      9.31392      3.65566         0.000000     -0.003733     -0.033822
      4.74208     12.31556      6.62536         0.018705     -0.006843      0.010411
     -2.04017     12.31556      6.62536        -0.004934     -0.002423      0.011195
     -3.39112     13.34325      4.75820        -0.005538      0.001406      0.000228
      3.39112     13.34325      4.75820         0.005538      0.001406      0.000228
      4.61873     11.34205      3.66336         0.012381      0.006662     -0.006814
     -2.16352     11.34205      3.66336         0.010330      0.000578     -0.012699
     -1.22761     14.65560      7.60409        -0.001008      0.018668     -0.001956
     -1.22761      8.15618      7.60409        -0.013306     -0.006139     -0.014161
      1.22761      8.15618      7.60409         0.013306     -0.006139     -0.014161
      1.22761     14.65560      7.60409         0.001008      0.018668     -0.001956
      2.16352     11.34205      3.66336        -0.010330      0.000578     -0.012699
     -4.61873     11.34205      3.66336        -0.012381      0.006662     -0.006814
     -0.00000     16.90886      7.33447        -0.000000      0.117570      0.156928
     -0.00000     10.40945      7.33447         0.000000     -0.003287     -0.003281
      3.39112      9.08879      3.39374        -0.003746      0.002499     -0.004734
     -3.39112      9.08879      3.39374         0.003746      0.002499     -0.004734
     -1.35095     13.68209      2.68463        -0.008595     -0.007268     -0.002043
     -1.35095      7.18268      2.68463        -0.003670      0.003197      0.005169
      1.35095      7.18268      2.68463         0.003670      0.003197      0.005169
      1.35095     13.68209      2.68463         0.008595     -0.007268     -0.002043
     -0.00000      6.15499      0.81748         0.000000      0.001233     -0.000791
      0.00000     12.65440      0.81748         0.000000     -0.017689     -0.018032
     -0.00000      4.74690      5.14036         0.000000      0.027816      0.027300
      0.00000     11.24632      5.14036        -0.000000     -0.002583     -0.013614
     -3.39112      5.74207      1.49718        -0.000349     -0.010523      0.003615
      3.39112      5.74207      1.49718         0.000349     -0.010523      0.003615
     -0.00000     13.75616      5.43791        -0.000000      0.131639      0.054548
      0.00000      7.25675      5.43791         0.000000      0.000028      0.006546
      4.71819      9.42543      5.57303         0.004793      0.012337      0.021033
     -2.06405      9.42543      5.57303         0.005068     -0.005104      0.009861
      2.06405      9.42543      5.57303        -0.005068     -0.005104      0.009861
     -4.71819      9.42543      5.57303        -0.004793      0.012337      0.021033
      1.32707     10.07280      1.63230        -0.002563      0.001268     -0.001795
      1.32707      3.57339      1.63230         0.014457      0.009448      0.003045
     -1.32707      3.57339      1.63230        -0.014457      0.009448      0.003045
     -1.32707     10.07280      1.63230         0.002563      0.001268     -0.001795
      3.39112      7.19340      2.85455         0.009737      0.002574      0.006502
     -3.39112      7.19340      2.85455        -0.009737      0.002574      0.006502
      0.00000      5.80542      6.79527         0.000000      0.062613      0.003276
     -0.00000     12.30484      6.79527         0.000000      0.020604     -0.027566
      0.00000     15.71623      5.78747         0.000000     -0.385769     -0.288672
      0.00000      9.20409      5.77204         0.000000     -0.001388      0.009362
      3.39112     10.29415      1.83132         0.017080      0.013595      0.016521
     -3.39112     10.29415      1.83132        -0.017080      0.013595      0.016521
      0.00000      1.84547      1.49472         0.000000      0.025099      0.049691
     -0.00000      8.34488      1.49472        -0.000000     -0.013786      0.040764
      3.39112     11.15335      5.43545        -0.016567     -0.009207     -0.002631
     -3.39112     11.15335      5.43545         0.016567     -0.009207     -0.002631
     -0.00000      5.13939      2.91264        -0.000000     -0.039430     -0.001892
     -0.00000     11.63880      2.91264         0.000000      0.023421      0.044211
     -3.39112     14.35885      6.85336         0.000899      0.000265      0.001009
      3.39112     14.35885      6.85336        -0.000899      0.000265      0.001009
 -----------------------------------------------------------------------------------
    total drift:                               -0.000000      0.005226      0.002427
```

## Frequencies at the wave vectors that the supercell holds, in THz

(0.500, 0.500, 0.500): 2.35 2.35 2.62 2.62 3.16 3.16 3.37 3.37 3.39 3.39 3.66 3.66 4.08 4.08 4.21 4.21 4.33 4.33 4.59 4.59 5.21 5.21 5.35 5.35 5.99 5.99 6.19 6.19 6.28 6.28 6.44 6.44 6.88 6.88 6.95 6.95 7.23 7.23 7.54 7.54 7.78 7.78 7.94 7.94 8.20 8.20 8.58 8.58 8.83 8.83 9.02 9.02 9.29 9.29 9.86 9.86 9.86 9.86 10.26 10.26 10.48 10.48 10.62 10.62 11.08 11.08 11.45 11.45 12.03 12.03 12.66 12.66 12.97 12.97 13.02 13.02 13.28 13.28 14.18 14.18 15.11 15.11 16.01 16.01 16.18 16.18 17.07 17.07 17.36 17.36

Further known sources of error: the cell's limited size.
